# Searches of neighbouring compositions: Zn3Ga8Co

DFT here is VASP in r²SCAN+rVV10. “The potential” is a learned interatomic potential.

Ga8Co, as DFT relaxed it:
Cmcm; a 11.189, b 6.742, c 7.799, α 90.0, β 90.0, γ 90.0
Ga 16h 0.351 0.324 0.057
Ga 4c 0.500 0.441 0.750
Ga 8g 0.652 0.886 0.250
Ga 4b 0.500 0.000 0.000
Co 4c 0.500 0.178 0.250
Ga has 6 to 11 neighbours at 2.29–3.02 Å; Co has 9 neighbours at 2.29–2.60 Å.

The relaxation of Ga8Co on the coarser k-mesh, printed by the script:
step   energy/eV  volume/Å³  force/(eV/Å)  pressure/GPa  cycles
   1  -204.71959    304.095        0.0995        -2.236      38
   2  -204.71976    304.095        0.1009        -2.747      33
   3   -204.7897    298.054        0.1088        -1.147      25
   4  -204.81696    294.276        0.0339          0.19      18
   5  -204.82346    294.287        0.0159        -0.028      16
   6  -204.82572    293.943        0.0125          0.13      16
   7  -204.82577     294.34        0.0043        -0.079      27
   8   -204.8259    294.175        0.0023         0.173      14
   9  -204.82586      294.3        0.0022        -0.297      27
  10  -204.82346    293.701        0.0305         0.293      16
  11  -204.82605    294.176        0.0064         -0.09      18
  12  -204.82584    294.153        0.0032        -0.021      18

VASP's OSZICAR for Ga8Co, on the final 6×6×5 k-mesh:
       N       E                     dE             d eps       ncg     rms          rms(c)
DAV:   1    -0.205068826559E+03   -0.20507E+03   -0.73986E+00 20310   0.255E+01    0.795E+00
DAV:   2    -0.207231185177E+03   -0.21624E+01   -0.79186E+00 19635   0.600E+01    0.180E+01
DAV:   3    -0.204819425248E+03    0.24118E+01   -0.30817E+00 19230   0.459E+01    0.722E+00
DAV:   4    -0.204904848861E+03   -0.85424E-01   -0.58948E-01 18765   0.316E+00    0.905E+00
DAV:   5    -0.204963333353E+03   -0.58484E-01   -0.26533E-01 20400   0.101E+01    0.128E+01
DAV:   6    -0.205009558891E+03   -0.46226E-01   -0.41536E-01 16665   0.482E+00    0.336E+00
DAV:   7    -0.205140998299E+03   -0.13144E+00   -0.70201E-01 21075   0.155E+01    0.223E+01
DAV:   8    -0.204953069117E+03    0.18793E+00   -0.26766E-01 19260   0.580E+00    0.604E+00
DAV:   9    -0.204958849176E+03   -0.57801E-02   -0.72814E-02 19005   0.697E-01    0.394E+00
DAV:  10    -0.204960620363E+03   -0.17712E-02   -0.15915E-02 20985   0.400E-01    0.357E+00
DAV:  11    -0.204962924057E+03   -0.23037E-02   -0.49783E-03 19635   0.408E-01    0.363E+00
DAV:  12    -0.204963181708E+03   -0.25765E-03   -0.12707E-03 18420   0.127E-01    0.358E+00
DAV:  13    -0.204956743942E+03    0.64378E-02   -0.99020E-03 20220   0.110E+00    0.429E+00
DAV:  14    -0.204946535675E+03    0.10208E-01   -0.29326E-02 16320   0.275E+00    0.801E+00
DAV:  15    -0.204945404310E+03    0.11314E-02   -0.11785E-02 17070   0.121E+00    0.838E+00
DAV:  16    -0.204944937843E+03    0.46647E-03   -0.29808E-03 17700   0.610E-01    0.701E+00
DAV:  17    -0.204943484629E+03    0.14532E-02   -0.74256E-04 20010   0.198E-01    0.591E+00
DAV:  18    -0.204942476549E+03    0.10081E-02   -0.15990E-04 17715   0.109E-01    0.536E+00
DAV:  19    -0.204939386998E+03    0.30896E-02   -0.38263E-04 18315   0.341E-01    0.335E+00
DAV:  20    -0.204937258421E+03    0.21286E-02   -0.86769E-04 21000   0.411E-01    0.174E+00
DAV:  21    -0.204937717936E+03   -0.45951E-03   -0.15369E-04 17775   0.114E-01    0.202E+00
DAV:  22    -0.204938112881E+03   -0.39494E-03   -0.10595E-04 18240   0.938E-02    0.232E+00
DAV:  23    -0.204936699142E+03    0.14137E-02   -0.43304E-04 17205   0.289E-01    0.115E+00
DAV:  24    -0.204936132484E+03    0.56666E-03   -0.41863E-04 18135   0.109E-01    0.392E-01
DAV:  25    -0.204935981948E+03    0.15054E-03   -0.86843E-05 15555   0.512E-02    0.205E-01
DAV:  26    -0.204935790899E+03    0.19105E-03   -0.71052E-05 14130   0.739E-02    0.903E-02
DAV:  27    -0.204935873801E+03   -0.82903E-04   -0.11058E-05 10035   0.275E-02    0.183E-02
DAV:  28    -0.204935927159E+03   -0.53358E-04   -0.20636E-06  9105   0.362E-02    0.690E-02
DAV:  29    -0.204935901748E+03    0.25411E-04   -0.14993E-06  8790   0.222E-02    0.383E-02
DAV:  30    -0.204935868305E+03    0.33444E-04   -0.13499E-06  9015   0.217E-02    0.669E-03
DAV:  31    -0.204935861921E+03    0.63831E-05   -0.91974E-07  8790   0.144E-02    0.447E-03
DAV:  32    -0.204935859640E+03    0.22814E-05   -0.74823E-07  8820   0.156E-02
   1 F= -.20493586E+03 E0= -.20492701E+03  d E =-.177008E-01

Ga4Co, as DFT relaxed it:
Amm2; a 6.206, b 8.699, c 8.671, α 90.0, β 90.0, γ 90.0
Ga 4c 0.227 0.000 0.912
Ga 4e 0.500 0.271 0.514
Ga 8f 0.767 0.151 0.251
Ga 4c 0.742 0.000 0.604
Ga 4d 0.000 0.748 0.516
Co 2a 0.000 0.000 0.410
Co 4e 0.500 0.152 0.757
Ga has 4 to 8 neighbours at 2.32–2.81 Å; Co has 8 or 9 neighbours at 2.32–2.64 Å.

The relaxation of Ga4Co on the coarser k-mesh, printed by the script:
step   energy/eV  volume/Å³  force/(eV/Å)  pressure/GPa  cycles
   1  -175.39129    241.767        0.0919          -3.1      63
   2  -175.46588     233.94        0.0487          0.13      29
   3  -175.46726    233.861        0.0171        -0.229      18
   4  -175.46692    233.601        0.0179         0.469      16
   5  -175.46581    234.187        0.0335          0.06      24
   6  -175.46811     234.05        0.0154        -0.055      17

VASP's OSZICAR for Ga4Co, on the final 6×6×6 k-mesh:
DAV:  12    -0.175496773996E+03    0.13808E-02   -0.60100E-03 19632   0.876E-01    0.920E+00
DAV:  13    -0.175495134207E+03    0.16398E-02   -0.38534E-03 20344   0.103E+00    0.100E+01
DAV:  14    -0.175494151456E+03    0.98275E-03   -0.18038E-03 21144   0.616E-01    0.106E+01
DAV:  15    -0.175494272054E+03   -0.12060E-03   -0.12261E-03 25032   0.193E-01    0.108E+01
DAV:  16    -0.175494447149E+03   -0.17510E-03   -0.51221E-04 22616   0.217E-01    0.108E+01
DAV:  17    -0.175494854357E+03   -0.40721E-03   -0.34906E-04 19272   0.201E-01    0.107E+01
DAV:  18    -0.175494941259E+03   -0.86902E-04   -0.23940E-04 22624   0.826E-02    0.107E+01
DAV:  19    -0.175496147511E+03   -0.12063E-02   -0.51065E-04 19784   0.278E-01    0.101E+01
DAV:  20    -0.175498348806E+03   -0.22013E-02   -0.15259E-03 19464   0.445E-01    0.948E+00
DAV:  21    -0.175498980200E+03   -0.63139E-03   -0.90447E-04 25408   0.204E-01    0.927E+00
DAV:  22    -0.175498611507E+03    0.36869E-03   -0.29411E-04 18808   0.161E-01    0.956E+00
DAV:  23    -0.175498126799E+03    0.48471E-03   -0.11563E-04 17784   0.976E-02    0.984E+00
DAV:  24    -0.175497048330E+03    0.10785E-02   -0.14800E-04 17608   0.156E-01    0.104E+01
DAV:  25    -0.175496881696E+03    0.16663E-03   -0.71352E-05 15048   0.692E-02    0.104E+01
DAV:  26    -0.175496479463E+03    0.40223E-03   -0.15402E-04 21296   0.198E-01    0.106E+01
DAV:  27    -0.175496245395E+03    0.23407E-03   -0.90629E-04 19128   0.547E-01    0.110E+01
DAV:  28    -0.175498673938E+03   -0.24285E-02   -0.19822E-03 25152   0.458E-01    0.972E+00
DAV:  29    -0.175504291977E+03   -0.56180E-02   -0.10472E-02 22240   0.504E-01    0.830E+00
DAV:  30    -0.175504510306E+03   -0.21833E-03   -0.33521E-03 25240   0.354E-01    0.847E+00
DAV:  31    -0.175504624650E+03   -0.11434E-03   -0.98047E-04 18592   0.152E-01    0.871E+00
DAV:  32    -0.175505952356E+03   -0.13277E-02   -0.14591E-03 21000   0.223E-01    0.834E+00
DAV:  33    -0.175506697961E+03   -0.74560E-03   -0.13160E-03 23160   0.200E-01    0.813E+00
DAV:  34    -0.175507319964E+03   -0.62200E-03   -0.17171E-03 22856   0.267E-01    0.786E+00
DAV:  35    -0.175508140425E+03   -0.82046E-03   -0.23502E-03 23816   0.327E-01    0.736E+00
DAV:  36    -0.175508266065E+03   -0.12564E-03   -0.14805E-03 23720   0.270E-01    0.729E+00
DAV:  37    -0.175508406501E+03   -0.14044E-03   -0.84737E-04 19992   0.151E-01    0.744E+00
DAV:  38    -0.175508489277E+03   -0.82776E-04   -0.51910E-04 14552   0.155E-01    0.749E+00
DAV:  39    -0.175508669864E+03   -0.18059E-03   -0.41078E-04 14960   0.116E-01    0.749E+00
DAV:  40    -0.175508518191E+03    0.15167E-03   -0.33020E-04 22144   0.154E-01    0.752E+00
DAV:  41    -0.175508579503E+03   -0.61312E-04   -0.17102E-04 14576   0.861E-02    0.757E+00
DAV:  42    -0.175508595812E+03   -0.16309E-04   -0.10103E-04 14544   0.864E-02    0.760E+00
DAV:  43    -0.175508552222E+03    0.43590E-04   -0.10733E-04 17152   0.136E-01    0.757E+00
DAV:  44    -0.175508202928E+03    0.34929E-03   -0.10688E-04 18976   0.211E-01    0.776E+00
DAV:  45    -0.175508409017E+03   -0.20609E-03   -0.67607E-05 18032   0.947E-02    0.761E+00
DAV:  46    -0.175508704667E+03   -0.29565E-03   -0.43257E-04 19400   0.165E-01    0.685E+00
DAV:  47    -0.175507551644E+03    0.11530E-02   -0.12506E-03 19056   0.574E-01    0.566E+00
DAV:  48    -0.175506681523E+03    0.87012E-03   -0.84565E-04 21632   0.230E-01    0.491E+00
DAV:  49    -0.175506480914E+03    0.20061E-03   -0.42832E-04 19840   0.214E-01    0.481E+00
DAV:  50    -0.175505929707E+03    0.55121E-03   -0.23379E-04 18064   0.183E-01    0.443E+00
DAV:  51    -0.175505153669E+03    0.77604E-03   -0.20795E-04 19960   0.200E-01    0.388E+00
DAV:  52    -0.175503237017E+03    0.19167E-02   -0.39338E-04 23520   0.144E-01    0.243E+00
DAV:  53    -0.175503021294E+03    0.21572E-03   -0.20354E-04 24432   0.112E-01    0.221E+00
DAV:  54    -0.175502687447E+03    0.33385E-03   -0.10542E-04 15984   0.682E-02    0.192E+00
DAV:  55    -0.175502552534E+03    0.13491E-03   -0.72557E-05 14928   0.810E-02    0.177E+00
DAV:  56    -0.175501971164E+03    0.58137E-03   -0.11461E-04 15912   0.955E-02    0.122E+00
DAV:  57    -0.175501147449E+03    0.82371E-03   -0.32743E-04 22960   0.123E-01    0.337E-01
DAV:  58    -0.175500891737E+03    0.25571E-03   -0.22168E-04 21512   0.114E-01    0.155E-01
DAV:  59    -0.175500951593E+03   -0.59856E-04   -0.89138E-05 17056   0.829E-02    0.117E-01
DAV:  60    -0.175500990877E+03   -0.39284E-04   -0.35824E-05 14280   0.657E-02    0.926E-02
DAV:  61    -0.175501027793E+03   -0.36916E-04   -0.82668E-06 10856   0.533E-02    0.831E-02
DAV:  62    -0.175501077727E+03   -0.49934E-04   -0.94763E-06 10760   0.672E-02    0.121E-01
DAV:  63    -0.175501058223E+03    0.19504E-04   -0.49941E-06  9960   0.406E-02    0.990E-02
DAV:  64    -0.175501044990E+03    0.13233E-04   -0.35939E-06  9568   0.433E-02    0.830E-02
DAV:  65    -0.175501035722E+03    0.92687E-05   -0.29090E-06  9304   0.414E-02    0.732E-02
DAV:  66    -0.175501025033E+03    0.10688E-04   -0.24520E-06  9288   0.344E-02    0.598E-02
DAV:  67    -0.175501009643E+03    0.15390E-04   -0.19991E-06  9016   0.348E-02    0.426E-02
DAV:  68    -0.175501002841E+03    0.68020E-05   -0.16327E-06  9008   0.263E-02    0.342E-02
DAV:  69    -0.175500984272E+03    0.18569E-04   -0.15988E-06  8688   0.295E-02    0.154E-02
DAV:  70    -0.175500982370E+03    0.19021E-05   -0.14484E-06  8648   0.244E-02
   1 F= -.17550098E+03 E0= -.17548940E+03  d E =-.231645E-01

ZnGa6Co, as DFT relaxed it:
P1; a 6.155, b 6.305, c 6.594, α 78.6, β 88.9, γ 89.7
Zn 0.175 0.556 0.114
Zn 0.269 0.248 0.902
Ga 0.622 0.485 0.835
Ga 0.979 0.143 0.188
Ga 0.478 0.876 0.842
Ga 0.021 0.682 0.757
Ga 0.540 0.298 0.234
Ga 0.183 0.077 0.550
Ga 0.684 0.904 0.480
Ga 0.873 0.414 0.452
Ga 0.344 0.546 0.501
Ga 0.861 0.118 0.811
Ga 0.370 0.907 0.211
Ga 0.796 0.771 0.110
Co 0.538 0.227 0.613
Co 0.039 0.767 0.392
Zn has 9 or 10 neighbours at 2.52–2.95 Å; Ga has 3 to 10 neighbours at 2.33–2.89 Å; Co has 9 neighbours at 2.33–2.59 Å.

The relaxation of ZnGa6Co on the coarser k-mesh, printed by the script:
step   energy/eV  volume/Å³  force/(eV/Å)  pressure/GPa  cycles
   1  -177.39589    257.751        0.1662        -2.935      73
   2  -177.39596    257.751        0.1638         -2.97      60
   3   -177.4388    252.628        0.1842        -1.643      32
   4  -177.49425    249.496        0.0675         0.272      41
   5  -177.49846    250.707        0.0383        -1.922      18
   6  -177.49322    248.978        0.0633         0.163      19
   7   -177.4989    249.738        0.0234         0.949      27
   8  -177.48382    251.819        0.1216        -0.596      18
   9  -177.49898    250.923        0.0336        -0.477      25
  10  -177.49945    250.716        0.0119         -0.13      19
  11   -177.4997    250.699        0.0073        -0.102      42
  12  -177.49985    250.768        0.0035        -0.222      36

VASP's OSZICAR for ZnGa6Co, on the final 6×6×5 k-mesh:
       N       E                     dE             d eps       ncg     rms          rms(c)
DAV:   1    -0.177796945660E+03   -0.17780E+03   -0.65635E+00 37640   0.276E+01    0.756E+00
DAV:   2    -0.182860996695E+03   -0.50641E+01   -0.19925E+01 44310   0.918E+01    0.306E+01
DAV:   3    -0.177151719238E+03    0.57093E+01   -0.17889E+01 44940   0.582E+01    0.407E+00
DAV:   4    -0.177469921712E+03   -0.31820E+00   -0.19174E+00 42230   0.146E+01    0.520E+00
DAV:   5    -0.177473950359E+03   -0.40286E-02   -0.27646E-01 47780   0.410E+00    0.665E+00
DAV:   6    -0.177475224957E+03   -0.12746E-02   -0.14734E-01 38020   0.616E+00    0.916E+00
DAV:   7    -0.177465836815E+03    0.93881E-02   -0.47216E-02 38290   0.324E+00    0.126E+01
DAV:   8    -0.177485137688E+03   -0.19301E-01   -0.39862E-01 37590   0.106E+01    0.448E+00
DAV:   9    -0.177508103055E+03   -0.22965E-01   -0.12556E-01 46150   0.217E+00    0.655E+00
DAV:  10    -0.177506601104E+03    0.15020E-02   -0.51389E-02 38150   0.163E+00    0.514E+00
DAV:  11    -0.177508772573E+03   -0.21715E-02   -0.22596E-02 45510   0.728E-01    0.497E+00
DAV:  12    -0.177511415728E+03   -0.26432E-02   -0.20264E-02 38180   0.101E+00    0.272E+00
DAV:  13    -0.177492308919E+03    0.19107E-01   -0.44492E-02 36770   0.365E+00    0.257E+00
DAV:  14    -0.177491037570E+03    0.12713E-02   -0.18343E-02 43470   0.161E+00    0.129E+00
DAV:  15    -0.177491980353E+03   -0.94278E-03   -0.67542E-03 36920   0.492E-01    0.103E+00
DAV:  16    -0.177492437482E+03   -0.45713E-03   -0.32956E-03 47810   0.303E-01    0.733E-01
DAV:  17    -0.177492616526E+03   -0.17904E-03   -0.17324E-03 35150   0.339E-01    0.624E-01
DAV:  18    -0.177492328229E+03    0.28830E-03   -0.24342E-03 36760   0.651E-01    0.761E-01
DAV:  19    -0.177493723318E+03   -0.13951E-02   -0.43254E-03 38510   0.119E+00    0.174E+00
DAV:  20    -0.177493529887E+03    0.19343E-03   -0.18678E-03 37480   0.265E-01    0.151E+00
DAV:  21    -0.177493486664E+03    0.43223E-04   -0.63020E-04 46780   0.158E-01    0.159E+00
DAV:  22    -0.177493510904E+03   -0.24240E-04   -0.23856E-04 36140   0.745E-02    0.165E+00
DAV:  23    -0.177493527063E+03   -0.16158E-04   -0.12295E-04 28730   0.579E-02    0.172E+00
DAV:  24    -0.177493629712E+03   -0.10265E-03   -0.78351E-05 27780   0.459E-02    0.182E+00
DAV:  25    -0.177494310022E+03   -0.68031E-03   -0.20267E-04 36950   0.162E-01    0.236E+00
DAV:  26    -0.177494519501E+03   -0.20948E-03   -0.12126E-04 30980   0.145E-01    0.259E+00
DAV:  27    -0.177494266063E+03    0.25344E-03   -0.10061E-04 33180   0.242E-01    0.235E+00
DAV:  28    -0.177493810785E+03    0.45528E-03   -0.14643E-04 35640   0.301E-01    0.181E+00
DAV:  29    -0.177493052459E+03    0.75833E-03   -0.29962E-04 36290   0.822E-02    0.999E-01
DAV:  30    -0.177492954614E+03    0.97844E-04   -0.85731E-05 30420   0.737E-02    0.909E-01
DAV:  31    -0.177492560802E+03    0.39381E-03   -0.24258E-04 35380   0.162E-01    0.328E-01
DAV:  32    -0.177492250761E+03    0.31004E-03   -0.24395E-04 36270   0.124E-01    0.451E-01
DAV:  33    -0.177492133611E+03    0.11715E-03   -0.33741E-04 44770   0.951E-02    0.928E-01
DAV:  34    -0.177492063672E+03    0.69939E-04   -0.24994E-04 31510   0.906E-02    0.124E+00
DAV:  35    -0.177492014913E+03    0.48759E-04   -0.17421E-04 37960   0.147E-01    0.136E+00
DAV:  36    -0.177491986411E+03    0.28502E-04   -0.16205E-04 34390   0.297E-01    0.110E+00
DAV:  37    -0.177492003288E+03   -0.16877E-04   -0.25225E-04 35280   0.267E-01    0.923E-01
DAV:  38    -0.177492007843E+03   -0.45550E-05   -0.11713E-04 31280   0.952E-02    0.893E-01
DAV:  39    -0.177492079393E+03   -0.71550E-04   -0.13329E-05 21540   0.994E-02    0.714E-01
DAV:  40    -0.177492259090E+03   -0.17970E-03   -0.15871E-04 37250   0.250E-01    0.283E-01
DAV:  41    -0.177492256462E+03    0.26282E-05   -0.75853E-05 34680   0.512E-02    0.272E-01
DAV:  42    -0.177492275985E+03   -0.19523E-04   -0.10629E-05 21360   0.403E-02    0.235E-01
DAV:  43    -0.177492354714E+03   -0.78729E-04   -0.20710E-05 23790   0.786E-02    0.121E-01
DAV:  44    -0.177492412945E+03   -0.58231E-04   -0.31138E-05 25810   0.557E-02    0.310E-02
DAV:  45    -0.177492399498E+03    0.13447E-04   -0.10892E-05 21090   0.507E-02    0.410E-02
DAV:  46    -0.177492435085E+03   -0.35587E-04   -0.49390E-06 18240   0.427E-02    0.802E-03
DAV:  47    -0.177492435815E+03   -0.72949E-06   -0.41959E-06 16950   0.475E-02
   1 F= -.17749244E+03 E0= -.17748111E+03  d E =-.226508E-01

ZnGa5Co2, as DFT relaxed it:
P42/m; a 6.208, b 6.208, c 6.247, α 90.0, β 90.0, γ 90.0
Zn 2a 0.000 0.000 0.000
Ga 2b 0.500 0.500 0.000
Ga 8k 0.337 0.852 0.240
Co 4j 0.647 0.842 0.000
Zn has 10 neighbours at 2.40–2.80 Å; Ga has 2 or 5 neighbours at 2.31–2.73 Å; Co has 9 neighbours at 2.31–2.68 Å.

The relaxation of ZnGa5Co2 on the coarser k-mesh, printed by the script:
step   energy/eV  volume/Å³  force/(eV/Å)  pressure/GPa  cycles
   1  -185.59107    242.266        0.0324        -0.654      33
   2  -185.59504    240.744        0.0107        -0.003      25

VASP's OSZICAR for ZnGa5Co2, on the final 6×6×6 k-mesh:
       N       E                     dE             d eps       ncg     rms          rms(c)
DAV:   1     0.513039452749E+04    0.51304E+04   -0.10328E+05 27315   0.469E+03
DAV:   2     0.130672674271E+04   -0.38237E+04   -0.35926E+04 31269   0.153E+03
DAV:   3    -0.476241653061E+01   -0.13115E+04   -0.12548E+04 36351   0.826E+02
DAV:   4    -0.219260305283E+03   -0.21450E+03   -0.19873E+03 45588   0.450E+02
DAV:   5    -0.243857516206E+03   -0.24597E+02   -0.23389E+02 46014   0.182E+02
DAV:   6    -0.248776846344E+03   -0.49193E+01   -0.47667E+01 46464   0.704E+01    0.515E+01
DAV:   7    -0.199876008419E+03    0.48901E+02   -0.20907E+02 40191   0.307E+02    0.406E+01
DAV:   8    -0.184587515204E+03    0.15288E+02   -0.40380E+01 41667   0.210E+02    0.109E+01
DAV:   9    -0.185969178357E+03   -0.13817E+01   -0.17900E+01 46464   0.642E+01    0.105E+01
DAV:  10    -0.185474840511E+03    0.49434E+00   -0.44026E+00 44916   0.457E+01    0.346E+00
DAV:  11    -0.185544801444E+03   -0.69961E-01   -0.13003E+00 46464   0.103E+01    0.354E+00
DAV:  12    -0.185533163861E+03    0.11638E-01   -0.56862E-01 46437   0.129E+01    0.267E+00
DAV:  13    -0.185566961995E+03   -0.33798E-01   -0.24824E-01 46464   0.589E+00    0.415E+00
DAV:  14    -0.185577680336E+03   -0.10718E-01   -0.18274E-01 42828   0.493E+00    0.339E+00
DAV:  15    -0.185586525752E+03   -0.88454E-02   -0.11985E-01 45780   0.326E+00    0.361E+00
DAV:  16    -0.185594179126E+03   -0.76534E-02   -0.74223E-02 46464   0.262E+00    0.404E+00
DAV:  17    -0.185598959202E+03   -0.47801E-02   -0.45781E-02 46464   0.193E+00    0.481E+00
DAV:  18    -0.185602536898E+03   -0.35777E-02   -0.40087E-02 46149   0.189E+00    0.472E+00
DAV:  19    -0.185605979685E+03   -0.34428E-02   -0.28700E-02 43800   0.170E+00    0.462E+00
DAV:  20    -0.185608566290E+03   -0.25866E-02   -0.22684E-02 46275   0.127E+00    0.488E+00
DAV:  21    -0.185610287423E+03   -0.17211E-02   -0.16128E-02 44088   0.107E+00    0.510E+00
DAV:  22    -0.185610915081E+03   -0.62766E-03   -0.98147E-03 45672   0.850E-01    0.582E+00
DAV:  23    -0.185612922129E+03   -0.20070E-02   -0.10822E-02 43917   0.713E-01    0.525E+00
DAV:  24    -0.185614086409E+03   -0.11643E-02   -0.88854E-03 42963   0.763E-01    0.488E+00
DAV:  25    -0.185614903442E+03   -0.81703E-03   -0.68745E-03 40038   0.604E-01    0.501E+00
DAV:  26    -0.185615373816E+03   -0.47037E-03   -0.48024E-03 41901   0.565E-01    0.530E+00
DAV:  27    -0.185615811116E+03   -0.43730E-03   -0.35181E-03 35610   0.419E-01    0.552E+00
DAV:  28    -0.185616065377E+03   -0.25426E-03   -0.24663E-03 35943   0.392E-01    0.571E+00
DAV:  29    -0.185616282539E+03   -0.21716E-03   -0.18836E-03 30138   0.293E-01    0.586E+00
DAV:  30    -0.185616674288E+03   -0.39175E-03   -0.15259E-03 31101   0.344E-01    0.585E+00
DAV:  31    -0.185617342695E+03   -0.66841E-03   -0.20611E-03 38859   0.288E-01    0.542E+00
DAV:  32    -0.185617491125E+03   -0.14843E-03   -0.13743E-03 33540   0.326E-01    0.544E+00
DAV:  33    -0.185617580945E+03   -0.89820E-04   -0.10223E-03 29832   0.213E-01    0.545E+00
DAV:  34    -0.185617652873E+03   -0.71928E-04   -0.72268E-04 29832   0.231E-01    0.552E+00
DAV:  35    -0.185617707116E+03   -0.54243E-04   -0.50827E-04 29832   0.150E-01    0.564E+00
DAV:  36    -0.185617274588E+03    0.43253E-03   -0.10489E-03 35853   0.355E-01    0.451E+00
DAV:  37    -0.185617020938E+03    0.25365E-03   -0.80281E-04 38850   0.336E-01    0.408E+00
DAV:  38    -0.185615609332E+03    0.14116E-02   -0.65068E-04 35619   0.383E-01    0.292E+00
DAV:  39    -0.185614747427E+03    0.86191E-03   -0.47889E-04 39012   0.273E-01    0.222E+00
DAV:  40    -0.185613940976E+03    0.80645E-03   -0.28550E-04 42900   0.164E-01    0.163E+00
DAV:  41    -0.185613177024E+03    0.76395E-03   -0.12214E-04 42054   0.130E-01    0.102E+00
DAV:  42    -0.185612940517E+03    0.23651E-03   -0.66562E-05 36654   0.894E-02    0.817E-01
DAV:  43    -0.185612694287E+03    0.24623E-03   -0.53682E-05 34179   0.100E-01    0.555E-01
DAV:  44    -0.185612576320E+03    0.11797E-03   -0.32788E-05 25413   0.854E-02    0.396E-01
DAV:  45    -0.185612271667E+03    0.30465E-03   -0.13021E-04 34269   0.107E-01    0.487E-02
DAV:  46    -0.185612277564E+03   -0.58974E-05   -0.41126E-05 28383   0.793E-02    0.551E-02
DAV:  47    -0.185612281090E+03   -0.35260E-05   -0.19916E-05 24126   0.551E-02
   1 F= -.18561228E+03 E0= -.18560369E+03  d E =-.171835E-01  mag=     1.8068

Zn, as DFT relaxed it:
P63/mmc; a 2.604, b 2.604, c 4.843, α 90.0, β 90.0, γ 120.0
Zn 2c 0.333 0.667 0.250
Zn has 12 neighbours at 2.60–2.85 Å.

The relaxation of Zn on the coarser k-mesh, printed by the script:
step  energy/eV  volume/Å³  force/(eV/Å)  pressure/GPa  cycles
   1  -17.00328     28.966             0        -1.543       7
   2  -17.00461     28.389             0        -0.042      10
   3  -17.00319     28.182             0         1.445      11
   4  -17.00615     28.435             0         0.099      10

VASP's OSZICAR for Zn, on the final 15×15×7 k-mesh:
       N       E                     dE             d eps       ncg     rms          rms(c)
DAV:   1    -0.170646590798E+02   -0.17065E+02   -0.71358E-01 10224   0.214E+01    0.147E+00
DAV:   2    -0.169965380678E+02    0.68121E-01   -0.40969E-01  9984   0.193E+01    0.206E-01
DAV:   3    -0.169961151531E+02    0.42291E-03   -0.14013E-02  9248   0.351E+00    0.881E-02
DAV:   4    -0.169959216898E+02    0.19346E-03   -0.81515E-04 11712   0.557E-01    0.245E-02
DAV:   5    -0.169959323335E+02   -0.10644E-04   -0.93482E-05  8352   0.289E-01    0.388E-03
DAV:   6    -0.169959486733E+02   -0.16340E-04   -0.24525E-06 10624   0.239E-02    0.349E-04
DAV:   7    -0.169959488236E+02   -0.15032E-06   -0.70938E-08  5088   0.764E-03
   1 F= -.16995949E+02 E0= -.16995487E+02  d E =-.923947E-03

The lowest states of the two searches for Ga4Co, in the potential:
group   atoms  Å³/atom  meV/atom
Amm2       15    16.12       0.0
Amm2       15    16.12       0.0
Fmmm       10    16.89      12.8
Fmmm       10    16.89      12.8
C2/c       20    16.34      18.2
P4/mbm     20    17.53      19.1
P21/c      20    16.12      19.7
P4/mmm     10    17.70      23.1
Cmcm       10    16.91      23.5
P2/m       15    16.85      25.2
Imm2       15    15.51      26.5
P21/c      20    15.99      26.7

The lowest of them:
Amm2; a 6.235, b 8.816, c 8.796, α 90.0, β 90.0, γ 90.0
Ga 4c 0.225 0.000 0.909
Ga 4e 0.500 0.274 0.514
Ga 8f 0.766 0.151 0.254
Ga 4c 0.740 0.000 0.601
Ga 4d 0.000 0.748 0.518
Co 2a 0.000 0.000 0.410
Co 4e 0.500 0.152 0.755
Ga has 4 to 8 neighbours at 2.34–2.84 Å; Co has 8 or 9 neighbours at 2.34–2.68 Å.

The lowest states of the two searches for Ga6Co, in the potential:
group  atoms  Å³/atom  meV/atom
P21/m     14    16.30       0.0
Pmn21     14    16.82       5.4
Pmn21     14    16.82       5.4
Fdd2      14    16.99       6.4
Fdd2      14    16.99       6.4
P-1       14    16.80       6.6
P-1       14    16.80       6.6
Fddd      14    17.11       7.0
Fddd      14    17.11       7.0
P1        14    16.82       7.7
P1        14    16.51       8.9
P1        14    16.51       8.9

The lowest of them:
P21/m; a 4.771, b 8.298, c 6.057, α 90.0, β 107.9, γ 90.0
Ga 2e 0.427 0.750 0.298
Ga 4f 0.795 0.533 0.598
Ga 4f 0.758 0.584 0.028
Ga 2e 0.264 0.750 0.778
Co 2e 0.040 0.250 0.619
Ga has 5 to 9 neighbours at 2.40–2.82 Å; Co has 9 neighbours at 2.40–2.60 Å.

The lowest states of the two searches for Ga8Co, in the potential:
group  atoms  Å³/atom  meV/atom
Cmcm      18    16.89       0.0
Cmcm      18    16.89       0.0
C2/m      18    16.99      18.2
C2/m      18    16.99      18.2
P-1       18    16.90      21.5
P-1       18    17.01      24.4
P-1       18    17.01      24.4
P2/c      36    16.87      27.1
P1        18    16.84      27.2
Cmc21     18    16.84      27.2
P-1       18    16.89      29.3
P-1       18    16.89      29.3

The lowest of them:
Cmcm; a 11.296, b 6.789, c 7.931, α 90.0, β 90.0, γ 90.0
Ga 16h 0.352 0.324 0.058
Ga 4c 0.500 0.435 0.750
Ga 8g 0.654 0.894 0.250
Ga 4b 0.500 0.000 0.000
Co 4c 0.500 0.176 0.250
Ga has 2 to 11 neighbours at 2.32–3.06 Å; Co has 9 neighbours at 2.32–2.64 Å.

The lowest states of the two searches for ZnGa9Co2, in the potential:
group  atoms  Å³/atom  meV/atom
P1        24    15.71       0.0
P1        24    15.71       0.1
Cm        12    15.70       0.2
Cm        12    15.70       0.2
P1        24    15.71       0.2
Amm2      24    15.70       0.2
P1        24    15.71       0.4
P1        24    15.71       0.4
P1        24    15.71       0.4
C2        24    15.71       0.5
C2/m      24    15.71       1.4
Cmm2      24    15.71       1.5

The lowest of them:
P1; a 6.346, b 6.473, c 11.039, α 75.4, β 73.9, γ 60.9
Zn 0.003 0.791 0.507
Zn 0.646 0.867 0.144
Ga 0.756 0.747 0.744
Ga 0.988 0.006 0.007
Ga 0.085 0.615 0.902
Ga 0.988 0.206 0.492
Ga 0.551 0.457 0.744
Ga 0.492 0.703 0.989
Ga 0.347 0.136 0.851
Ga 0.944 0.044 0.755
Ga 0.408 0.890 0.598
Ga 0.267 0.245 0.246
Ga 0.483 0.502 0.500
Ga 0.144 0.359 0.648
Ga 0.053 0.956 0.250
Ga 0.601 0.105 0.399
Ga 0.905 0.396 0.104
Ga 0.451 0.549 0.253
Ga 0.845 0.635 0.342
Ga 0.503 0.290 0.002
Co 0.876 0.376 0.875
Co 0.617 0.130 0.627
Co 0.375 0.877 0.376
Co 0.132 0.623 0.124
Zn has 9 neighbours at 2.58–2.87 Å; Ga has 5 to 9 neighbours at 2.33–2.87 Å; Co has 10 neighbours at 2.33–2.67 Å.

The lowest states of the two searches for ZnGa10Co, in the potential:
group  atoms  Å³/atom  meV/atom
P1        24    16.92       0.0
Cm        24    16.88       0.4
P1        24    17.09       1.0
P1        24    16.93       1.7
Cm        24    16.96       1.8
Cm        24    16.91       1.9
P1        24    17.31       2.7
C2        12    17.20       2.9
P1        24    17.26       3.9
C2        12    17.32       5.4
P1        24    17.27       6.5
P1        24    17.30       8.1

The lowest of them:
P1; a 6.693, b 8.079, c 8.526, α 118.2, β 90.7, γ 90.6
Zn 0.627 0.152 0.279
Zn 0.088 0.098 0.609
Ga 0.801 0.974 0.955
Ga 0.508 0.836 0.671
Ga 0.698 0.957 0.460
Ga 0.987 0.425 0.868
Ga 0.308 0.432 0.325
Ga 0.134 0.891 0.779
Ga 0.298 0.672 0.930
Ga 0.664 0.615 0.825
Ga 0.423 0.296 0.607
Ga 0.312 0.888 0.330
Ga 0.298 0.252 0.927
Ga 0.314 0.044 0.095
Ga 0.885 0.768 0.141
Ga 0.880 0.369 0.147
Ga 0.001 0.719 0.434
Ga 0.089 0.504 0.608
Ga 0.692 0.518 0.469
Ga 0.014 0.151 0.326
Ga 0.665 0.201 0.821
Ga 0.543 0.565 0.137
Co 0.793 0.302 0.596
Co 0.171 0.568 0.144
Zn has 7 or 9 neighbours at 2.49–2.87 Å; Ga has 5 to 10 neighbours at 2.39–3.10 Å; Co has 9 or 10 neighbours at 2.39–2.62 Å.

The lowest states of the two searches for Zn2Ga8Co, in the potential:
group  atoms  Å³/atom  meV/atom
P1        22    16.56       0.0
P1        22    16.79       0.7
P1        22    16.55       0.9
P1        22    16.82       1.4
P1        22    16.86       1.4
P1        22    16.59       1.8
P1        22    16.36       4.7
P-1       22    16.36       5.3
P1        22    16.37       5.8
P1        22    16.36       6.5
P1        22    16.41       6.9
P1        22    16.38       6.9

The lowest of them:
P1; a 6.285, b 6.307, c 9.368, α 81.7, β 82.5, γ 88.9
Zn 0.664 0.111 0.534
Zn 0.084 0.318 0.462
Zn 0.306 0.995 0.952
Zn 0.754 0.554 0.574
Ga 0.532 0.422 0.075
Ga 0.395 0.787 0.501
Ga 0.698 0.832 0.008
Ga 0.115 0.480 0.701
Ga 0.892 0.884 0.720
Ga 0.878 0.577 0.278
Ga 0.082 0.623 0.994
Ga 0.931 0.212 0.966
Ga 0.002 0.906 0.414
Ga 0.437 0.651 0.793
Ga 0.615 0.215 0.793
Ga 0.488 0.420 0.371
Ga 0.344 0.797 0.217
Ga 0.157 0.255 0.192
Ga 0.661 0.059 0.257
Ga 0.266 0.086 0.677
Co 0.997 0.920 0.145
Co 0.781 0.534 0.855
Zn has 8 to 11 neighbours at 2.48–2.94 Å; Ga has 5 to 10 neighbours at 2.38–3.12 Å; Co has 9 neighbours at 2.38–2.65 Å.

The lowest states of the two searches for ZnGa6Co, in the potential:
group  atoms  Å³/atom  meV/atom
P1        16    16.11       0.0
P1        16    16.11       0.0
P1        32    16.09       3.2
P21       16    16.06       3.3
P1        16    16.09       3.3
P1        16    16.09       3.3
P1        32    16.13       3.5
P1        32    16.11       3.6
P1        16    16.90       4.3
P1        16    16.15       4.8
P1        32    16.14       4.9
P1        16    16.14       5.1

The lowest of them:
P1; a 6.217, b 6.317, c 6.689, α 78.9, β 89.2, γ 89.9
Zn 0.170 0.550 0.120
Zn 0.266 0.249 0.894
Ga 0.628 0.477 0.846
Ga 0.977 0.147 0.185
Ga 0.470 0.872 0.836
Ga 0.026 0.684 0.757
Ga 0.536 0.300 0.237
Ga 0.187 0.083 0.542
Ga 0.686 0.904 0.480
Ga 0.871 0.419 0.460
Ga 0.350 0.554 0.507
Ga 0.864 0.110 0.810
Ga 0.369 0.906 0.206
Ga 0.791 0.765 0.111
Co 0.541 0.228 0.613
Co 0.040 0.770 0.391
Zn has 9 or 10 neighbours at 2.55–2.95 Å; Ga has 3 to 10 neighbours at 2.37–2.94 Å; Co has 9 neighbours at 2.37–2.61 Å.

The lowest states of the two searches for Zn4Ga8Co, in the potential:
group  atoms  Å³/atom  meV/atom
P-1       26    16.35       0.0
P1        26    16.24       0.7
P1        26    16.40       1.7
P1        26    16.41       2.0
P1        13    16.46       2.5
P1        26    16.39       2.7
P1        26    16.42       2.7
P1        26    16.31       2.8
P1        26    16.26       3.0
P1        26    16.26       3.6
P1        26    16.31       4.0
P1        26    16.29       4.0

The lowest of them:
P1; a 8.299, b 8.372, c 8.394, α 118.7, β 118.6, γ 91.0
Zn 0.538 0.347 0.741
Zn 0.538 0.652 0.336
Zn 0.417 0.585 0.568
Zn 0.389 0.931 0.522
Zn 0.162 0.581 0.240
Zn 0.914 0.420 0.838
Zn 0.689 0.070 0.555
Zn 0.660 0.415 0.509
Ga 0.671 0.761 0.987
Ga 0.292 0.185 0.329
Ga 0.012 0.196 0.962
Ga 0.406 0.239 0.090
Ga 0.066 0.804 0.116
Ga 0.785 0.815 0.748
Ga 0.419 0.840 0.129
Ga 0.116 0.111 0.508
Ga 0.773 0.563 0.172
Ga 0.658 0.160 0.948
Ga 0.741 0.125 0.294
Ga 0.027 0.409 0.361
Ga 0.961 0.889 0.569
Ga 0.335 0.874 0.782
Ga 0.050 0.591 0.716
Ga 0.304 0.437 0.905
Co 0.929 0.060 0.135
Co 0.148 0.940 0.942
Zn has 8 to 11 neighbours at 2.51–3.09 Å; Ga has 5 to 9 neighbours at 2.41–2.99 Å; Co has 10 neighbours at 2.41–2.87 Å.
